# Phonons of Zr3InF15 in DFT: ZrTa2In3F23

Calculated with VASP (r²SCAN+rVV10) and phonopy.

## The displacements

| Run | Atom | Displacement (Å) | Energy above the undisplaced cell (meV) | Restoring force over displacement (eV/Å²) | Electronic steps |
| --- | --- | --- | --- | --- | --- |
| 1 | F 1 | 0.0119 0.0068 −0.0146 | 2.03 | 7.401 | 11 |
| 2 | F 1 | 0.0119 −0.0068 0.0146 | 3.43 | 14.203 | 11 |
| 3 | F 3 | 0.0119 −0.0068 0.0146 | 2.49 | 8.842 | 11 |
| 4 | F 3 | 0.0119 0.0068 −0.0146 | 1.47 | 4.435 | 11 |
| 5 | F 3 | 0.0000 0.0137 0.0146 | 2.52 | 10.466 | 11 |
| 6 | F 5 | 0.0119 −0.0068 0.0146 | 1.78 | 6.519 | 11 |
| 7 | F 5 | 0.0119 0.0068 −0.0146 | 2.51 | 8.478 | 11 |
| 8 | F 5 | 0.0000 0.0137 0.0146 | 2.82 | 10.789 | 11 |
| 9 | Zr 61 | 0.0119 0.0068 −0.0146 | 5.95 | 26.724 | 11 |
| 10 | Zr 61 | 0.0119 −0.0068 0.0146 | 5.50 | 24.368 | 11 |
| 11 | In 73 | 0.0119 −0.0068 0.0146 | 4.82 | 21.186 | 12 |
| 12 | F 1 | −0.0119 −0.0068 0.0146 | 2.12 | 7.375 | 11 |
| 13 | F 3 | −0.0119 0.0068 −0.0146 | 2.31 | 9.123 | 11 |
| 14 | F 3 | −0.0119 −0.0068 0.0146 | 1.48 | 4.245 | 11 |
| 15 | F 3 | 0.0000 −0.0137 −0.0146 | 2.87 | 10.416 | 11 |
| 16 | F 5 | −0.0119 0.0068 −0.0146 | 2.02 | 6.465 | 11 |
| 17 | F 5 | −0.0119 −0.0068 0.0146 | 2.12 | 8.722 | 11 |
| 18 | F 5 | 0.0000 −0.0137 −0.0146 | 2.64 | 10.485 | 11 |
| 19 | Zr 61 | −0.0119 −0.0068 0.0146 | 5.97 | 26.822 | 11 |
| 20 | F 1 | −0.0119 0.0068 −0.0146 | 3.44 | 14.205 | 11 |
| 21 | Zr 61 | −0.0119 0.0068 −0.0146 | 5.45 | 24.428 | 11 |
| 22 | In 73 | −0.0119 0.0068 −0.0146 | 4.85 | 21.169 | 11 |

## The run that the report quotes

```
DAV:   5    -0.840560266774E+03   -0.11192E-02   -0.24257E-02  1520   0.103E+00    0.293E-01
DAV:   6    -0.840559645624E+03    0.62115E-03   -0.56656E-03  1520   0.493E-01    0.168E-01
DAV:   7    -0.840559693465E+03   -0.47841E-04   -0.18876E-03  1520   0.243E-01    0.659E-02
DAV:   8    -0.840559714377E+03   -0.20912E-04   -0.43952E-04  1456   0.120E-01    0.450E-02
DAV:   9    -0.840559721590E+03   -0.72131E-05   -0.10955E-04  1184   0.673E-02    0.308E-02
DAV:  10    -0.840559721751E+03   -0.16051E-06   -0.34211E-05   936   0.376E-02    0.100E-02
DAV:  11    -0.840559723163E+03   -0.14121E-05   -0.11768E-05   784   0.289E-02
   1 F= -.84055972E+03 E0= -.84055972E+03  d E =-.178786E-23
```

```
  FREE ENERGIE OF THE ION-ELECTRON SYSTEM (eV)
  ---------------------------------------------------
  free  energy   TOTEN  =      -840.55972316 eV

  energy  without entropy=     -840.55972316  energy(sigma->0) =     -840.55972316
 POSITION                                       TOTAL-FORCE (eV/Angst)
 -----------------------------------------------------------------------------------
      7.76459     -0.46644      4.62993         0.012137      0.010766      0.014537
      7.76459      6.49111      0.92599         0.000403      0.003802      0.000121
      1.48450      0.76537     -1.55002         0.003283      0.020780      0.005241
      7.50992      4.24415      2.15392        -0.016313      0.008660     -0.003357
      3.78982      1.49833     -2.35196        -0.010988     -0.005103      0.011237
      9.81524      4.97711      1.35199        -0.007277      0.001785     -0.001864
      9.50376      3.47878      6.48191        -0.012301      0.003773      0.041645
      3.47834      0.00000      2.77796         0.005829     -0.000212     -0.001352
      7.43050      4.38171     -3.40200         0.015832     -0.012117      0.003718
      7.43050      4.38171      7.70984         0.005655     -0.017081     -0.006927
      3.19250      2.53291      3.20396        -0.007847      0.004481      0.004075
      9.21792      6.01169      6.90791        -0.009815     -0.010581      0.009853
      5.94600      5.14708     -0.30195         0.004262     -0.008771      0.005642
      5.94600      5.14708     10.80989         0.015828      0.006096     -0.002183
      7.50992      2.71341     -0.30195        -0.009348     -0.011734     -0.001770
      7.50992      2.71341     10.80989        -0.001000     -0.009150     -0.003533
      5.42810      6.40509     -2.35196        -0.056685      0.000883      0.033095
      5.42810     -0.55247      1.35199        -0.005771      0.010396      0.006569
      5.42810      7.51002      0.49998        -0.024036     -0.007215     -0.002383
      5.42810      0.55247      4.20393         0.001377     -0.006016     -0.005423
      1.73917      3.94522      4.62993         0.010259      0.000214     -0.005692
      7.76459      0.46644      0.92599        -0.002565     -0.006898      0.004794
      8.85833      2.53291     -2.35196         0.012887      0.003670      0.005225
      2.83292      6.01169      1.35199         0.013897      0.006934     -0.005658
      9.81524      1.98045      0.49998        -0.010980      0.000265     -0.022038
      3.78982      5.45922      4.20393        -0.000550      0.011695     -0.005270
      5.94600      8.76803     -1.55002         0.013815      0.006594      0.003676
      5.94600      1.81048      2.15392         0.010463     -0.002858      0.002620
     10.64576      0.90293     -1.55002        -0.006066     -0.009699     -0.000197
      4.62034      4.38171      2.15392        -0.008885     -0.009579     -0.001112
      7.43050      2.57585      5.25397        -0.063385     -0.005244      0.026108
      1.40508      6.05462      8.95792         0.011160      0.008958     -0.002792
      6.10484      5.14708      5.25397        -0.007851     -0.012824      0.004908
      6.10484     -1.81048      8.95792        -0.001754     -0.006784     -0.008292
      8.26102      1.49833      3.20396        -0.018723     -0.018991      0.021361
      2.23560      4.97711      6.90791         0.009066     -0.003984      0.008468
      9.21792      0.94586      6.05591        -0.025855     -0.043902      0.077568
      3.19250      4.42464      9.75985        -0.010391      0.005526     -0.009712
      4.28625      6.49111      6.48191        -0.000184      0.004729     -0.001506
     10.31167      3.01233      2.77796        -0.027321     -0.015699      0.047327
      6.62274      6.40509      3.20396        -0.002235      0.009658      0.010405
      6.62274     -0.55247      6.90791         0.031399      0.006317     -0.009638
      6.62274      7.51002      6.05591         0.003340     -0.011652     -0.006409
      6.62274      0.55247      9.75985         0.031181     -0.001353     -0.008176
      4.54092      4.24415     -3.40200        -0.023111      0.017459      0.028626
      4.54092      4.24415      7.70984         0.010802      0.009212     -0.001983
      6.10484      1.81048     -3.40200        -0.014558     -0.007253      0.004569
      6.10484      1.81048      7.70984         0.000879      0.019401     -0.014718
      2.83292      0.94586      0.49998         0.009033      0.008407     -0.013980
      8.85833      4.42464      4.20393         0.000964     -0.033476      0.014590
      4.62034      2.57585     -0.30195        -0.018951      0.015658     -0.009505
      4.62034      2.57585     10.80989        -0.002559      0.019447     -0.000662
      8.57249      6.95755      4.62993        -0.005507      0.006334      0.006073
      2.54708      3.47878      0.92599         0.000391      0.000353     -0.018177
      2.23560      1.98045      6.05591         0.009469      0.009111     -0.008178
      8.26102      5.45922      9.75985         0.005511      0.008790     -0.007644
      4.54092      2.71341      5.25397         0.019031     -0.004268      0.001922
     10.56634      6.19218      8.95792        -0.001589     -0.021306     -0.006387
      4.28625      0.46644      6.48191        -0.003944      0.001043     -0.011299
      4.28625      7.42400      2.77796        -0.006577     -0.002502     -0.003768
      9.44096      2.45081      4.64451         0.326676      0.168071     -0.391170
      3.42740      5.93644      8.33388        -0.012792     -0.009634      0.005164
      6.85480      6.95755     -0.92599        -0.024147     -0.008779     -0.042827
      6.85480     -0.00000      2.77796        -0.005679      0.002486     -0.023099
      3.42740      1.02112      4.62993        -0.021852     -0.006404      0.005441
      9.45282      4.49990      8.33388         0.020380      0.037506      0.039099
      2.59802      2.45766     -0.92599        -0.027076     -0.093993      0.029486
      8.62343      5.93644      2.77796         0.022856     -0.043617      0.012370
      5.19603      6.95755      4.62993         0.009900      0.002492     -0.007248
      5.19603      0.00000      8.33388        -0.062047     -0.034623      0.107933
      8.62343      1.02112     -0.92599         0.013675      0.011651      0.002698
      2.59802      4.49990      2.77796        -0.022726     -0.011390      0.024759
      6.02542      3.47878     -4.62993        -0.014739      0.028909      0.010234
      6.02542      3.47878      6.48191        -0.053061      0.022324      0.034736
      6.02542      3.47878      0.92599         0.020624      0.006503      0.003530
      6.02542      3.47878     12.03783        -0.013220     -0.016449     -0.003497
 -----------------------------------------------------------------------------------
    total drift:                                0.002198      0.002412     -0.000840
```

## Frequencies at the wave vectors that the supercell holds, in THz

(0.500, 0.500, 0.500): 2.24 2.24 2.86 2.86 2.86 2.86 3.25 3.25 3.53 3.53 3.53 3.53 3.93 3.93 3.93 3.93 4.24 4.24 4.45 4.45 4.45 4.45 4.82 4.82 4.97 4.97 4.97 4.97 5.42 5.42 5.64 5.64 5.65 5.65 5.65 5.65 6.36 6.36 6.36 6.36 7.10 7.10 7.10 7.10 7.34 7.34 7.78 7.78 7.95 7.95 7.95 7.95 8.40 8.40 8.40 8.40 8.40 8.40 8.53 8.53 8.77 8.77 8.77 8.77 9.14 9.14 9.67 9.67 9.67 9.67 10.02 10.02 10.28 10.28 10.47 10.47 10.47 10.47 11.41 11.41 11.41 11.41 11.47 11.47 12.01 12.01 12.47 12.47 12.47 12.47 13.20 13.20 13.20 13.20 13.59 13.59 13.59 13.59 13.66 13.66 14.05 14.05 14.05 14.05 14.38 14.38 17.95 17.95 19.05 19.05 19.05 19.05 19.39 19.39

Further known sources of error: the phonons' missing dipole–dipole term.
